# Fermi surface and conduction: Fr3Pd5, polymorph S33

Fr3Pd5 is treated as an alloy, with no charges.

The Fermi surface of state S33, which stands for 100% of the polymorph at 300 K (VASP, r²SCAN without spin polarisation or U; no spin–orbit coupling; BoltzTraP2; directions are Cartesian; ± is the change on a mesh twice as coarse)
| Quantity at 300 K | Value |
| --- | --- |
| Bands that are partly filled | 5 |
| The widest one's width (eV) | 1.26 |
| States per eV and atom | 0.58 ± 0.05 |
| Mean σ/τ (10¹⁹ S/(m s)) | 17 ± 10 |
| Unscreened plasma energy along (−0.07, 0.02, 1.00) (eV) | 1.23 ± 0.11 |
| Unscreened plasma energy along (−0.37, 0.93, −0.05) (eV) | 3.3 ± 1.6 |
| Unscreened plasma energy along (0.93, 0.37, 0.05) (eV) | 3.6 ± 0.9 |
| Root mean square speed (10⁶ m/s) | 0.44 |
| Resistivity times free path, for grains side by side (10⁻¹⁶ Ω m²) | 29 ± 21 |
| Seebeck coefficient with one time between collisions (μV/K) | +8 ± 6 |

Conditions
Two bands touch within 0.1 eV of the Fermi level. The Fourier series rounds that crossing, which tends to make the density of states too high and the speeds too low. Spin–orbit coupling, which is strong on Fr, may split bands and reshape the sheets.

Wall time and hardware
VASP, r²SCAN, the density and the bands on the dense mesh, with their sums; 16 atoms; 3115 s on 16 CPUs (AMD EPYC)
